# Thermal expansion and heat capacity: Sr2HSN, polymorph S139

The nominal charges in Sr2HSN are Sr +2, H +1, S -2 and N -3.

Thermal expansion and heat capacity of polymorph S139, from harmonic phonons in the learned potential
| At 300 K | Value | Error bar | The bar covers |
| --- | --- | --- | --- |
| Volume expansion, first order (10⁻⁶/K) | 24.4 | ±5.3 | supercell, mesh and strain; the two theories |
| Volume expansion, quasi-harmonic over volume (10⁻⁶/K) | 28.8 | ±4.4 | the two theories; the fit's range |
| Grüneisen parameter, αBV/Cv | 0.72 | ±0.16 | supercell, mesh and strain; the two theories |
| Cp (J/(K mol of atoms)) | 21.03 | ±0.08 | supercell, mesh and strain; the expansion's bar |
| Vibrational entropy (J/(K mol of atoms)) | 26.92 | ±0.02 | supercell, mesh and strain |
| Static bulk modulus (GPa) | 52.2 | ±0.2 | supercell, mesh and strain |
| Bulk modulus, quasi-harmonic over volume (GPa) | 49.9 | ±0.2 | the fit's range |
| Cp (J/(g K)) | 0.473 | ±0.002 | supercell, mesh and strain; the expansion's bar |
| Debye temperature of the hot limit, from the mean square frequency (K) | 1650 | not calculated | nothing |

Linear expansion of S139 at 300 K, to first order (10⁻⁶/K)
| Run | Along a | Along b | Along c | Least principal value | Middle | Greatest |
| --- | --- | --- | --- | --- | --- | --- |
| Main | 11.7 | −10.2 | 22.9 | −10.2 | 11.6 | 23.1 |
| Repeated with other settings | 12.4 | −7.5 | 22.4 | −7.5 | 12.3 | 22.5 |

Against temperature
| T (K) | Volume expansion, first order (10⁻⁶/K) | Volume expansion, quasi-harmonic over volume (10⁻⁶/K) | Cp, first order (J/(g K)) | Bulk modulus, quasi-harmonic over volume (GPa) |
| --- | --- | --- | --- | --- |
| 100 | 13.3 | 15.9 | 0.270 | 52.4 |
| 200 | 21.6 | 25.2 | 0.417 | 51.2 |
| 300 | 24.4 | 28.8 | 0.473 | 49.9 |
| 400 | 25.7 | 31.0 | 0.499 | 48.7 |
| 600 | 26.7 | 34.1 | 0.525 | 46.4 |
| 900 | 27.2 | 38.4 | 0.547 | 42.7 |

Sources of the error bar on the first-order volume expansion of S139, added in quadrature
| Source | Arithmetic | Change (10⁻⁶/K) |
| --- | --- | --- |
| supercell, mesh and strain | 27.28 − 24.42 | 2.86 |
| the two theories | 28.85 − 24.42 | 4.43 |

Limits and warnings
No bar covers anharmonicity beyond the quasi-harmonic level or the functional's error.
In S139 69% of the rms force at 100 K isn't harmonic, so its values at that temperature and above are rough.
No separate long-range electric term is added to the phonons, so the splitting of longitudinal from transverse optical modes is missing at Γ and rough near it.
Values above room temperature assume that the phase survives.

Wall time and hardware
The relaxation and the phonons at rest, under strain and at each volume, with their tests, in the learned potential, for S139 (20 atoms in the cell): 10 s on one H100 and 20 CPU cores, both shared with up to five other calculations.
